# Phonons of Os in DFT: Os5Pd3

Calculated with VASP (r²SCAN+rVV10) and phonopy.

## The displacements

| Run | Atom | Displacement (Å) | Energy above the undisplaced cell (meV) | Restoring force over displacement (eV/Å²) | Electronic steps |
| --- | --- | --- | --- | --- | --- |
| 1 | Os 1 | −0.0053 0.0093 0.0169 | 4.00 | 20.119 | 15 |
| 2 | Os 1 | 0.0053 −0.0093 −0.0169 | 3.99 | 20.116 | 16 |

## The run that the report quotes

```
DAV:  10    -0.258415239786E+04    0.14057E-03   -0.11074E-02 29304   0.289E-01    0.308E-01
DAV:  11    -0.258415172468E+04    0.67318E-03   -0.45130E-03 29880   0.182E-01    0.124E-01
DAV:  12    -0.258415180897E+04   -0.84296E-04   -0.67216E-04 27856   0.660E-02    0.605E-02
DAV:  13    -0.258415179029E+04    0.18680E-04   -0.13242E-04 28544   0.334E-02    0.383E-02
DAV:  14    -0.258415178405E+04    0.62404E-05   -0.24579E-05 23784   0.128E-02    0.214E-02
DAV:  15    -0.258415177912E+04    0.49358E-05   -0.97324E-06 21448   0.882E-03    0.824E-03
DAV:  16    -0.258415177804E+04    0.10767E-05   -0.23123E-06 14128   0.472E-03
   1 F= -.25841518E+04 E0= -.25840690E+04  d E =-.165486E+00
```

```
  FREE ENERGIE OF THE ION-ELECTRON SYSTEM (eV)
  ---------------------------------------------------
  free  energy   TOTEN  =     -2584.15177804 eV

  energy  without entropy=    -2583.98629157  energy(sigma->0) =    -2584.06903481
 POSITION                                       TOTAL-FORCE (eV/Angst)
 -----------------------------------------------------------------------------------
      0.00534      1.56685      1.06241        -0.123113      0.187212      0.334559
      2.72990      1.57611      1.07932        -0.007593     -0.009659      0.002245
      5.45980      1.57611      1.07932         0.003022     -0.023984     -0.012880
      0.00000      6.30443      1.07932        -0.009910     -0.011694      0.008250
      6.82475     -0.78805      1.07932        -0.007616     -0.026270      0.000580
      1.36495      3.94027      1.07932        -0.010490     -0.011474      0.001914
      4.09485      3.94027      1.07932        -0.010989     -0.006503      0.007207
      6.82475      3.94027      1.07932        -0.020865     -0.018311      0.003005
      2.72990      6.30443      1.07932        -0.002867     -0.027656     -0.012889
      5.45980      6.30443      1.07932         0.004876     -0.004154      0.003047
      1.36495      8.66859      1.07932         0.005649     -0.020512      0.000667
      4.09485     -0.78805      1.07932        -0.007212     -0.009944      0.008540
      0.00000     11.03276      5.39658        -0.011021     -0.006945     -0.018911
      2.72990      1.57611      5.39658        -0.013993     -0.006705      0.004860
      5.45980      1.57611      5.39658        -0.010608     -0.007175     -0.019066
      0.00000      6.30443      5.39658        -0.010814     -0.003198     -0.002443
     -1.36495      3.94027      5.39658        -0.010507     -0.007900      0.000999
      1.36495      3.94027      5.39658        -0.014027     -0.005167     -0.002189
      4.09485      3.94027      5.39658        -0.015389     -0.005422     -0.001294
     -1.36495      8.66859      5.39658        -0.009496     -0.003891      0.005184
      2.72990      6.30443      5.39658        -0.010642     -0.006651     -0.016568
      5.45980      6.30443      5.39658        -0.010522     -0.010306      0.001310
      1.36495      8.66859      5.39658        -0.009520     -0.002139     -0.000979
      4.09485      8.66859      5.39658        -0.007611     -0.008933      0.001494
      1.36495      0.78805      3.23794        -0.006132      0.012351     -0.011177
      4.09485      0.78805      3.23794         0.011470      0.009522      0.001302
      6.82475      0.78805      3.23794         0.010160      0.001312     -0.000674
      1.36495      5.51638      3.23794         0.012410      0.003132     -0.000185
      0.00000      3.15222      3.23794         0.014871     -0.052891     -0.051853
      2.72990      3.15222      3.23794        -0.000362      0.002497     -0.018565
      5.45980      3.15222      3.23794         0.013685      0.004514     -0.000558
      0.00000      7.88054      3.23794         0.009060      0.016151     -0.012553
      4.09485      5.51638      3.23794         0.013356      0.009313      0.004664
      6.82475      5.51638      3.23794         0.046955      0.021389     -0.032349
      2.72990      7.88054      3.23794         0.009434      0.003876      0.004554
      5.45980     -1.57611      3.23794         0.024363      0.000192     -0.024840
      1.36495     10.24470      7.55520         0.011317      0.003000     -0.000205
      4.09485      0.78805      7.55520        -0.022326     -0.019211     -0.037147
     -1.36495      5.51638      7.55520         0.065451     -0.029794     -0.060154
      1.36495      5.51638      7.55520         0.013264      0.003513      0.000078
      0.00000      3.15222      7.55520         0.015922      0.004514     -0.000590
      2.72990      3.15222      7.55520         0.003516      0.012945     -0.011988
      5.45980      3.15222      7.55520         0.014817      0.024944     -0.012477
      0.00000      7.88054      7.55520         0.020411      0.014576     -0.018376
      4.09485      5.51638      7.55520         0.014486      0.006853      0.005056
     -1.36495     10.24470      7.55520         0.007973      0.007724      0.001816
      2.72990      7.88054      7.55520         0.007484      0.005944      0.005037
      5.45980      7.88054      7.55520         0.009676     -0.008988     -0.025456
 -----------------------------------------------------------------------------------
    total drift:                               -0.000034      0.000045      0.000063
```

## Frequencies at the wave vectors that the supercell holds, in THz

(0.500, 0.500, 0.000): 3.32 3.79 4.70 5.11 5.30 5.50

(−0.167, −0.167, 0.167): 3.56 4.11 5.49 5.55 5.95 6.42

(0.000, 0.000, 0.500): 3.56 3.56 3.56 3.56 5.48 5.48

(0.167, −0.333, 0.333): 3.60 4.63 4.67 5.58 6.11 6.52

(0.000, 0.500, 0.500): 3.96 3.96 4.48 4.48 6.37 6.37

(−0.333, −0.333, 0.333): 4.65 4.65 5.77 5.86 5.86 6.36

(−0.333, −0.333, −0.167): 4.84 4.84 5.50 5.50 5.54 6.57
